# A comparison of methods: RbMgAuBr4 (part 1 of 2)

The nominal charges in RbMgAuBr4 are Rb +1, Mg +2, Au +1 and Br -1.

VASP's OUTCAR for polymorph S1, relaxed in r2SCAN+D3(BJ)
  FREE ENERGIE OF THE ION-ELECTRON SYSTEM (eV)
  ---------------------------------------------------
  free  energy   TOTEN  =      -533.87686263 eV
  energy  without entropy=     -533.87686263  energy(sigma->0) =     -533.87686263
 Edisp (eV)   -3.46202
  in kB      -0.24083    -0.27536    -0.17143     0.00000     0.00000     0.08243
  external pressure =       -0.23 kB  Pullay stress =        0.00 kB
 VOLUME and BASIS-vectors are now :
 -----------------------------------------------------------------------------
  energy-cutoff  :      600.00
  volume of cell :      841.34
      direct lattice vectors                 reciprocal lattice vectors
     0.000000000 -6.807959986  0.000000000     0.000000000 -0.146886880  0.000000000
    -9.755446320  0.000000000  0.006658095    -0.102526428  0.000000000 -0.028696236
     3.546336281  0.000000000-12.670413865    -0.000053876  0.000000000 -0.078939100
  length of vectors
     6.807959986  9.755448592 13.157351121     0.146886880  0.106466626  0.078939118

VASP's OUTCAR for polymorph S1, relaxed in r2SCAN+D4
  FREE ENERGIE OF THE ION-ELECTRON SYSTEM (eV)
  ---------------------------------------------------
  free  energy   TOTEN  =      -532.68240280 eV
  energy  without entropy=     -532.68240280  energy(sigma->0) =     -532.68240280
  Edisp (eV):   -2.22930
  in kB      -0.36057    -0.38696    -0.29403     0.00000     0.00000     0.04737
  external pressure =       -0.35 kB  Pullay stress =        0.00 kB
 VOLUME and BASIS-vectors are now :
 -----------------------------------------------------------------------------
  energy-cutoff  :      600.00
  volume of cell :      852.92
      direct lattice vectors                 reciprocal lattice vectors
     0.000000000 -6.829744630  0.000000000     0.000000000 -0.146418359  0.000000000
    -9.801950762 -0.000000000  0.023130028    -0.102088240 -0.000000000 -0.028702967
     3.584507125  0.000000000-12.749066073    -0.000185214 -0.000000000 -0.078489192
  length of vectors
     6.829744630  9.801978053 13.243389939     0.146418359  0.106046542  0.078489411

VASP's OUTCAR for polymorph S1, relaxed in r2SCAN+rVV10
  FREE ENERGIE OF THE ION-ELECTRON SYSTEM (eV)
  ---------------------------------------------------
  free  energy   TOTEN  =      -523.23384570 eV
  energy  without entropy=     -523.23384570  energy(sigma->0) =     -523.23384570
  in kB      -0.44428    -0.31869    -0.21718     0.00000     0.00000     0.11820
  external pressure =       -0.33 kB  Pullay stress =        0.00 kB
 VOLUME and BASIS-vectors are now :
 -----------------------------------------------------------------------------
  energy-cutoff  :      600.00
  volume of cell :      838.03
      direct lattice vectors                 reciprocal lattice vectors
     0.000000000 -6.803713873  0.000000000     0.000000000 -0.146978550  0.000000000
    -9.758293683 -0.000000000 -0.004788372    -0.102462810 -0.000000000 -0.028780347
     3.544949570  0.000000000-12.620608348     0.000038875  0.000000000 -0.079224564
  length of vectors
     6.803713873  9.758294858 13.109020655     0.146978550  0.106428078  0.079224573

VASP's OUTCAR for polymorph S2, relaxed in r2SCAN+D3(BJ)
  FREE ENERGIE OF THE ION-ELECTRON SYSTEM (eV)
  ---------------------------------------------------
  free  energy   TOTEN  =     -1067.77196347 eV
  energy  without entropy=    -1067.77196347  energy(sigma->0) =    -1067.77196347
 Edisp (eV)   -6.97118
  in kB      -0.45542    -0.41585    -0.34020    -0.02154    -0.08384    -0.00523
  external pressure =       -0.40 kB  Pullay stress =        0.00 kB
 VOLUME and BASIS-vectors are now :
 -----------------------------------------------------------------------------
  energy-cutoff  :      600.00
  volume of cell :     1670.17
      direct lattice vectors                 reciprocal lattice vectors
     6.841547488 -0.006144244 -0.007417749     0.146157654 -0.005822955 -0.002655129
     0.559188208 14.026292216  0.020776578     0.000042008  0.071323122 -0.020332826
     0.514027926  4.963231056 17.410994858     0.000062219 -0.000087591  0.057458104
  length of vectors
     6.841554269 14.037449784 18.111891927     0.146297697  0.074164772  0.057458204

VASP's OUTCAR for polymorph S2, relaxed in r2SCAN+D4
  FREE ENERGIE OF THE ION-ELECTRON SYSTEM (eV)
  ---------------------------------------------------
  free  energy   TOTEN  =     -1065.36285808 eV
  energy  without entropy=    -1065.36285808  energy(sigma->0) =    -1065.36285808
  Edisp (eV):   -4.48625
  in kB      -0.54973    -0.47270    -0.39750    -0.01906    -0.07756    -0.01867
  external pressure =       -0.47 kB  Pullay stress =        0.00 kB
 VOLUME and BASIS-vectors are now :
 -----------------------------------------------------------------------------
  energy-cutoff  :      600.00
  volume of cell :     1693.52
      direct lattice vectors                 reciprocal lattice vectors
     6.871098774 -0.004463106 -0.008926346     0.145529958 -0.005830750 -0.002606065
     0.565103301 14.090373810  0.031471042     0.000019775  0.071014952 -0.020284998
     0.513722500  4.999305130 17.502371931     0.000074186 -0.000130666  0.057170258
  length of vectors
     6.871106021 14.101736286 18.209612456     0.145670031  0.073855297  0.057170456

VASP's OUTCAR for polymorph S2, relaxed in r2SCAN+rVV10
  FREE ENERGIE OF THE ION-ELECTRON SYSTEM (eV)
  ---------------------------------------------------
  free  energy   TOTEN  =     -1046.51707148 eV
  energy  without entropy=    -1046.51707148  energy(sigma->0) =    -1046.51707148
  in kB      -0.59199    -0.63095    -0.52620    -0.02819    -0.03666    -0.10536
  external pressure =       -0.58 kB  Pullay stress =        0.00 kB
 VOLUME and BASIS-vectors are now :
 -----------------------------------------------------------------------------
  energy-cutoff  :      600.00
  volume of cell :     1664.64
      direct lattice vectors                 reciprocal lattice vectors
     6.834052104 -0.007360314 -0.005560898     0.146317081 -0.006125114 -0.002942825
     0.586235976 14.005215238 -0.002446231     0.000060417  0.071395907 -0.020248858
     0.556210598  4.931628703 17.390200795     0.000046797  0.000008084  0.057499859
  length of vectors
     6.834058330 14.017479534 18.084507612     0.146474794  0.074211828  0.057499879

VASP's OUTCAR for polymorph S3, relaxed in r2SCAN+D3(BJ)
  FREE ENERGIE OF THE ION-ELECTRON SYSTEM (eV)
  ---------------------------------------------------
  free  energy   TOTEN  =      -533.93757019 eV
  energy  without entropy=     -533.93757019  energy(sigma->0) =     -533.93757019
 Edisp (eV)   -3.46526
  in kB      -0.45184    -0.31144    -0.48822    -0.02292     0.17158     0.02899
  external pressure =       -0.42 kB  Pullay stress =        0.00 kB
 VOLUME and BASIS-vectors are now :
 -----------------------------------------------------------------------------
  energy-cutoff  :      600.00
  volume of cell :      839.35
      direct lattice vectors                 reciprocal lattice vectors
     6.759201489 -0.000559958 -0.003623511     0.147949178  0.001075713  0.004884596
    -0.071102464  9.810062060 -0.006809199     0.000023867  0.101956293  0.028764589
    -0.392036858 -3.571915071 12.661004104     0.000042355  0.000055141  0.078999545
  length of vectors
     6.759202484  9.810322091 13.161052203     0.148033697  0.105936244  0.078999576

VASP's OUTCAR for polymorph S3, relaxed in r2SCAN+D4
  FREE ENERGIE OF THE ION-ELECTRON SYSTEM (eV)
  ---------------------------------------------------
  free  energy   TOTEN  =      -532.73899019 eV
  energy  without entropy=     -532.73899019  energy(sigma->0) =     -532.73899019
  Edisp (eV):   -2.23175
  in kB      -0.36421    -0.21505    -0.37090    -0.02490     0.14166     0.01873
  external pressure =       -0.32 kB  Pullay stress =        0.00 kB
 VOLUME and BASIS-vectors are now :
 -----------------------------------------------------------------------------
  energy-cutoff  :      600.00
  volume of cell :      850.12
      direct lattice vectors                 reciprocal lattice vectors
     6.786649519 -0.004701981 -0.012444936     0.147358192  0.001168021  0.005054971
    -0.077409654  9.850987265 -0.019627326     0.000123122  0.101570951  0.028766753
    -0.407919607 -3.603141466 12.723880360     0.000144318  0.000157822  0.078641695
  length of vectors
     6.786662558  9.851310957 13.230501058     0.147449495  0.105566090  0.078641986

VASP's OUTCAR for polymorph S3, relaxed in r2SCAN+rVV10
  FREE ENERGIE OF THE ION-ELECTRON SYSTEM (eV)
  ---------------------------------------------------
  free  energy   TOTEN  =      -523.32381475 eV
  energy  without entropy=     -523.32381475  energy(sigma->0) =     -523.32381475
  in kB      -0.15742    -0.17364    -0.17774     0.01536     0.28133     0.09025
  external pressure =       -0.17 kB  Pullay stress =        0.00 kB
 VOLUME and BASIS-vectors are now :
 -----------------------------------------------------------------------------
  energy-cutoff  :      600.00
  volume of cell :      836.35
      direct lattice vectors                 reciprocal lattice vectors
     6.749499912  0.005136325  0.016336465     0.148145711  0.001157135  0.005178124
    -0.077730487  9.812491122  0.031103477    -0.000147885  0.101817548  0.029087316
    -0.412793129 -3.604600737 12.615483671    -0.000191477 -0.000252530  0.079189250
  length of vectors
     6.749521637  9.812848286 13.126841695     0.148240695  0.105891015  0.079189884

VASP's OUTCAR for polymorph S10, relaxed in r2SCAN+D3(BJ)
  FREE ENERGIE OF THE ION-ELECTRON SYSTEM (eV)
  ---------------------------------------------------
  free  energy   TOTEN  =      -266.87572777 eV
  energy  without entropy=     -266.87572777  energy(sigma->0) =     -266.87572777
 Edisp (eV)   -1.67416
  in kB      -0.40783    -0.39405    -0.39779     0.00092     0.05471    -0.01944
  external pressure =       -0.40 kB  Pullay stress =        0.00 kB
 VOLUME and BASIS-vectors are now :
 -----------------------------------------------------------------------------
  energy-cutoff  :      600.00
  volume of cell :      433.80
      direct lattice vectors                 reciprocal lattice vectors
     6.667732470  0.002989272 -0.008842478     0.149936517 -0.008383509 -0.032623823
     0.410904360  7.295961820  0.013603811    -0.000113423  0.137141535 -0.039165451
     2.083310735  2.549045494  8.919690834     0.000148812 -0.000217471  0.112138901
  length of vectors
     6.667739004  7.307536270  9.507823154     0.153673538  0.142624493  0.112139210

VASP's OUTCAR for polymorph S10, relaxed in r2SCAN+D4
  FREE ENERGIE OF THE ION-ELECTRON SYSTEM (eV)
  ---------------------------------------------------
  free  energy   TOTEN  =      -266.30053198 eV
  energy  without entropy=     -266.30053198  energy(sigma->0) =     -266.30053198
  Edisp (eV):   -1.07407
  in kB      -0.30861    -0.24150    -0.34915     0.00971     0.12382    -0.02958
  external pressure =       -0.30 kB  Pullay stress =        0.00 kB
 VOLUME and BASIS-vectors are now :
 -----------------------------------------------------------------------------
  energy-cutoff  :      600.00
  volume of cell :      441.64
      direct lattice vectors                 reciprocal lattice vectors
     6.692197737 -0.004159899 -0.011079963     0.149369013 -0.008059145 -0.032446349
     0.404609115  7.375364947  0.030725505     0.000019229  0.135749395 -0.039352081
     2.085298970  2.595676384  8.955094311     0.000184745 -0.000475736  0.111763157
  length of vectors
     6.692208202  7.386518848  9.554042171     0.153064749  0.141338194  0.111764322

VASP's OUTCAR for polymorph S10, relaxed in r2SCAN+rVV10
  FREE ENERGIE OF THE ION-ELECTRON SYSTEM (eV)
  ---------------------------------------------------
  free  energy   TOTEN  =      -261.54837771 eV
  energy  without entropy=     -261.54837771  energy(sigma->0) =     -261.54837771
  in kB       0.04428    -0.18981    -0.18463     0.04595     0.10273    -0.04660
  external pressure =       -0.11 kB  Pullay stress =        0.00 kB
 VOLUME and BASIS-vectors are now :
 -----------------------------------------------------------------------------
  energy-cutoff  :      600.00
  volume of cell :      430.47
      direct lattice vectors                 reciprocal lattice vectors
     6.659417280  0.023639586  0.016747262     0.150273799 -0.008155650 -0.032431624
     0.381523537  7.258495105 -0.057497946    -0.000387270  0.137472668 -0.040054690
     2.059858199  2.596480881  8.891529022    -0.000285546  0.000904342  0.112268663
  length of vectors
     6.659480296  7.268742492  9.489152602     0.153949796  0.143189604  0.112272669

VASP's OUTCAR for polymorph S6, relaxed in r2SCAN+D3(BJ)
  FREE ENERGIE OF THE ION-ELECTRON SYSTEM (eV)
  ---------------------------------------------------
  free  energy   TOTEN  =     -1067.64549061 eV
  energy  without entropy=    -1067.64549061  energy(sigma->0) =    -1067.64549061
 Edisp (eV)   -6.91122
  in kB      -0.40942    -0.43191    -0.53345     0.10805    -0.00107     0.00721
  external pressure =       -0.46 kB  Pullay stress =        0.00 kB
 VOLUME and BASIS-vectors are now :
 -----------------------------------------------------------------------------
  energy-cutoff  :      600.00
  volume of cell :     1685.68
      direct lattice vectors                 reciprocal lattice vectors
     9.771856223 -0.010645931 -0.003079539     0.102365481  0.027750268  0.001732467
    -3.445551107 12.710297605 -0.005004674     0.000086293  0.078700447  0.001753717
    -0.147800268 -0.302361731 13.576171898     0.000023252  0.000035307  0.073659506
  length of vectors
     9.771862507 13.169036134 13.580342814     0.106074363  0.078720031  0.073659518

VASP's OUTCAR for polymorph S6, relaxed in r2SCAN+D4
  FREE ENERGIE OF THE ION-ELECTRON SYSTEM (eV)
  ---------------------------------------------------
  free  energy   TOTEN  =     -1065.25935125 eV
  energy  without entropy=    -1065.25935125  energy(sigma->0) =    -1065.25935125
  Edisp (eV):   -4.46232
  in kB       0.19979     0.22093     0.12456     0.17665     0.02252     0.01963
  external pressure =        0.18 kB  Pullay stress =        0.00 kB
 VOLUME and BASIS-vectors are now :
 -----------------------------------------------------------------------------
  energy-cutoff  :      600.00
  volume of cell :     1704.33
      direct lattice vectors                 reciprocal lattice vectors
     9.809127157 -0.024334600 -0.004459333     0.102015540  0.027759861  0.001765811
    -3.476379926 12.776415533 -0.015148972     0.000195133  0.078324460  0.001814942
    -0.149850989 -0.314973340 13.608898869     0.000033645  0.000096284  0.073483930
  length of vectors
     9.809158355 13.240930509 13.613368134     0.105739767  0.078345729  0.073484001

VASP's OUTCAR for polymorph S6, relaxed in r2SCAN+rVV10
  FREE ENERGIE OF THE ION-ELECTRON SYSTEM (eV)
  ---------------------------------------------------
  free  energy   TOTEN  =     -1046.37989672 eV
  energy  without entropy=    -1046.37989672  energy(sigma->0) =    -1046.37989672
  in kB      -0.29247    -0.23864    -0.32077     0.15981     0.01975     0.01961
  external pressure =       -0.28 kB  Pullay stress =        0.00 kB
 VOLUME and BASIS-vectors are now :
 -----------------------------------------------------------------------------
  energy-cutoff  :      600.00
  volume of cell :     1678.10
      direct lattice vectors                 reciprocal lattice vectors
     9.770867185  0.025769450  0.012106984     0.102268917  0.028002052  0.001850073
    -3.464822010 12.653433213  0.011620413    -0.000210526  0.078970619  0.001816500
    -0.159815118 -0.312396814 13.562636954    -0.000091112 -0.000092658  0.073728766
  length of vectors
     9.770908668 13.119241543 13.567175601     0.106049371  0.078991789  0.073728881

VASP's OUTCAR for polymorph S4, relaxed in r2SCAN+D3(BJ)
  FREE ENERGIE OF THE ION-ELECTRON SYSTEM (eV)
  ---------------------------------------------------
  free  energy   TOTEN  =     -1067.78081611 eV
  energy  without entropy=    -1067.78081611  energy(sigma->0) =    -1067.78081611
 Edisp (eV)   -6.91160
  in kB      -0.33312    -0.47210    -0.47891    -0.16410     0.00675     0.00025
  external pressure =       -0.43 kB  Pullay stress =        0.00 kB
 VOLUME and BASIS-vectors are now :
 -----------------------------------------------------------------------------
  energy-cutoff  :      600.00
  volume of cell :     1684.15
      direct lattice vectors                 reciprocal lattice vectors
     9.837907943  0.009076177 -0.004634580     0.101674926 -0.028965616  0.001222017
     3.608102906 12.665290296  0.003551332    -0.000074472  0.078978121 -0.003415232
     0.004061616  0.584658097 13.520282166     0.000034872 -0.000030674  0.073964269
  length of vectors
     9.837913222 13.169206410 13.532918068     0.105727436  0.079051964  0.073964284

VASP's OUTCAR for polymorph S4, relaxed in r2SCAN+D4
  FREE ENERGIE OF THE ION-ELECTRON SYSTEM (eV)
  ---------------------------------------------------
  free  energy   TOTEN  =     -1065.39351237 eV
  energy  without entropy=    -1065.39351237  energy(sigma->0) =    -1065.39351237
  Edisp (eV):   -4.44972
  in kB      -0.46625    -0.57987    -0.60352    -0.13749     0.00887    -0.00673
  external pressure =       -0.55 kB  Pullay stress =        0.00 kB
 VOLUME and BASIS-vectors are now :
 -----------------------------------------------------------------------------
  energy-cutoff  :      600.00
  volume of cell :     1707.46
      direct lattice vectors                 reciprocal lattice vectors
     9.878530141  0.022903254 -0.010946703     0.101298249 -0.028961293  0.001324630
     3.640715363 12.735104793  0.020385536    -0.000186090  0.078581938 -0.003518224
    -0.003755822  0.608102051 13.582574773     0.000081919 -0.000141281  0.073630091
  length of vectors
     9.878562757 13.245305508 13.596181069     0.105365300  0.078660877  0.073630272

VASP's OUTCAR for polymorph S4, relaxed in r2SCAN+rVV10
  FREE ENERGIE OF THE ION-ELECTRON SYSTEM (eV)
  ---------------------------------------------------
  free  energy   TOTEN  =     -1046.55416688 eV
  energy  without entropy=    -1046.55416688  energy(sigma->0) =    -1046.55416688
  in kB      -0.78022    -1.03612    -0.98371    -0.19287    -0.05402    -0.01445
  external pressure =       -0.93 kB  Pullay stress =        0.00 kB
 VOLUME and BASIS-vectors are now :
 -----------------------------------------------------------------------------
  energy-cutoff  :      600.00
  volume of cell :     1683.26
      direct lattice vectors                 reciprocal lattice vectors
     9.843913327 -0.035023696 -0.000084174     0.101481501 -0.029266138  0.001259891
     3.643629718 12.632569360 -0.043252793     0.000281281  0.079066825 -0.003652199
     0.012237567  0.624462888 13.520002252     0.000001532  0.000252766  0.073952809
  length of vectors
     9.843975632 13.147612596 13.534421471     0.105624756  0.079151630  0.073953241

VASP's OUTCAR for polymorph S8, relaxed in r2SCAN+D3(BJ)
  FREE ENERGIE OF THE ION-ELECTRON SYSTEM (eV)
  ---------------------------------------------------
  free  energy   TOTEN  =      -533.78579370 eV
  energy  without entropy=     -533.78579370  energy(sigma->0) =     -533.78579370
 Edisp (eV)   -3.49422
  in kB      -0.35338    -0.37091    -0.34145     0.00000     0.00000     0.07427
  external pressure =       -0.36 kB  Pullay stress =        0.00 kB
 VOLUME and BASIS-vectors are now :
 -----------------------------------------------------------------------------
  energy-cutoff  :      600.00
  volume of cell :      833.15
      direct lattice vectors                 reciprocal lattice vectors
     0.000000000 -6.788659056  0.000000000     0.000000000 -0.147304496  0.000000000
    -9.972017266  0.000000000  0.010249777    -0.100306700  0.000000000 -0.025380248
     3.114826665  0.000000000-12.310280730    -0.000083517  0.000000000 -0.081254048
  length of vectors
     6.788659056  9.972022533 12.698234397     0.147304496  0.103467826  0.081254091

VASP's OUTCAR for polymorph S8, relaxed in r2SCAN+D4
  FREE ENERGIE OF THE ION-ELECTRON SYSTEM (eV)
  ---------------------------------------------------
  free  energy   TOTEN  =      -532.57660222 eV
  energy  without entropy=     -532.57660222  energy(sigma->0) =     -532.57660222
  Edisp (eV):   -2.24545
  in kB      -0.17400    -0.21963    -0.19821     0.00000     0.00000     0.04890
  external pressure =       -0.20 kB  Pullay stress =        0.00 kB
 VOLUME and BASIS-vectors are now :
 -----------------------------------------------------------------------------
  energy-cutoff  :      600.00
  volume of cell :      844.96
      direct lattice vectors                 reciprocal lattice vectors
     0.000000000 -6.820578435  0.000000000     0.000000000 -0.146615131  0.000000000
   -10.034178458  0.000000000  0.022149622    -0.099715486  0.000000000 -0.025417107
     3.148786550  0.000000000-12.353207068    -0.000178792  0.000000000 -0.080996212
  length of vectors
     6.820578435 10.034202905 12.748199151     0.146615131  0.102903875  0.080996409

VASP's OUTCAR for polymorph S8, relaxed in r2SCAN+rVV10
  FREE ENERGIE OF THE ION-ELECTRON SYSTEM (eV)
  ---------------------------------------------------
  free  energy   TOTEN  =      -523.14960892 eV
  energy  without entropy=     -523.14960892  energy(sigma->0) =     -523.14960892
  in kB      -0.31944    -0.34004    -0.13725     0.00000     0.00000     0.17571
  external pressure =       -0.27 kB  Pullay stress =        0.00 kB
 VOLUME and BASIS-vectors are now :
 -----------------------------------------------------------------------------
  energy-cutoff  :      600.00
  volume of cell :      830.49
      direct lattice vectors                 reciprocal lattice vectors
     0.000000000 -6.778405257 -0.000000000     0.000000000 -0.147527326  0.000000000
    -9.985570990 -0.000000000 -0.000822662    -0.100142409  0.000000000 -0.025362753
     3.107459762  0.000000000-12.269508467     0.000006714  0.000000000 -0.081501157
  length of vectors
     6.778405257  9.985571024 12.656901050     0.147527326  0.103304266  0.081501157

VASP's OUTCAR for polymorph S7, relaxed in r2SCAN+D3(BJ)
  FREE ENERGIE OF THE ION-ELECTRON SYSTEM (eV)
  ---------------------------------------------------
  free  energy   TOTEN  =      -533.90015162 eV
  energy  without entropy=     -533.90015162  energy(sigma->0) =     -533.90015162
 Edisp (eV)   -3.46230
  in kB      -0.35348    -0.26898    -0.43116     0.01399     0.14044    -0.00908
  external pressure =       -0.35 kB  Pullay stress =        0.00 kB
 VOLUME and BASIS-vectors are now :
 -----------------------------------------------------------------------------
  energy-cutoff  :      600.00
  volume of cell :      840.67
      direct lattice vectors                 reciprocal lattice vectors
     6.765268008  0.001246825  0.001788858     0.147812215  0.000451005  0.005696276
    -0.029669394  9.843642477 -0.009486464    -0.000025752  0.101613937  0.026567130
    -0.476523676 -3.301382720 12.626663840    -0.000020960  0.000076279  0.079216636
  length of vectors
     6.765268359  9.843691761 13.059817855     0.147922621  0.105029544  0.079216676

VASP's OUTCAR for polymorph S7, relaxed in r2SCAN+D4
  FREE ENERGIE OF THE ION-ELECTRON SYSTEM (eV)
  ---------------------------------------------------
  free  energy   TOTEN  =      -532.70192401 eV
  energy  without entropy=     -532.70192401  energy(sigma->0) =     -532.70192401
  Edisp (eV):   -2.22450
  in kB      -0.64921    -0.46394    -0.64051    -0.02582     0.22395     0.01528
  external pressure =       -0.58 kB  Pullay stress =        0.00 kB
 VOLUME and BASIS-vectors are now :
 -----------------------------------------------------------------------------
  energy-cutoff  :      600.00
  volume of cell :      853.39
      direct lattice vectors                 reciprocal lattice vectors
     6.798447257  0.004545844  0.008198166     0.147085489  0.000386886  0.005526251
    -0.025014382  9.887205244 -0.026413845    -0.000099738  0.101211592  0.026587513
    -0.468540688 -3.337771242 12.704250087    -0.000095123  0.000210183  0.078765529
  length of vectors
     6.798453719  9.887272170 13.143752033     0.147189776  0.104645555  0.078765866

VASP's OUTCAR for polymorph S7, relaxed in r2SCAN+rVV10
  FREE ENERGIE OF THE ION-ELECTRON SYSTEM (eV)
  ---------------------------------------------------
  free  energy   TOTEN  =      -523.28304224 eV
  energy  without entropy=     -523.28304224  energy(sigma->0) =     -523.28304224
  in kB      -0.32399    -0.20282    -0.17415    -0.00469     0.27282     0.04472
  external pressure =       -0.23 kB  Pullay stress =        0.00 kB
 VOLUME and BASIS-vectors are now :
 -----------------------------------------------------------------------------
  energy-cutoff  :      600.00
  volume of cell :      837.55
      direct lattice vectors                 reciprocal lattice vectors
     6.756125091 -0.009879053 -0.004012450     0.148017555  0.000241780  0.005665019
    -0.017028225  9.849352890  0.024554183     0.000164280  0.101462984  0.026800398
    -0.475990216 -3.321737818 12.578605443     0.000046895 -0.000197985  0.079449560
  length of vectors
     6.756133506  9.849398216 13.018518491     0.148126120  0.104942963  0.079449821

VASP's OUTCAR for polymorph S5, relaxed in r2SCAN+D3(BJ)
  FREE ENERGIE OF THE ION-ELECTRON SYSTEM (eV)
  ---------------------------------------------------
  free  energy   TOTEN  =     -1067.71811082 eV
  energy  without entropy=    -1067.71811082  energy(sigma->0) =    -1067.71811082
 Edisp (eV)   -6.92216
  in kB      -0.31179    -0.20167    -0.22977     0.01070    -0.05724    -0.00160
  external pressure =       -0.25 kB  Pullay stress =        0.00 kB
 VOLUME and BASIS-vectors are now :
 -----------------------------------------------------------------------------
  energy-cutoff  :      600.00
  volume of cell :     1681.75
      direct lattice vectors                 reciprocal lattice vectors
     6.841904829 -0.000754142 -0.003392888     0.146156914 -0.004731891 -0.001395889
     0.455519822 14.064603113  0.018054401    -0.000002642  0.071127697 -0.021137474
     0.335184229  5.195589414 17.483140586     0.000028367 -0.000074370  0.057219519
  length of vectors
     6.841905712 14.071989376 18.241894161     0.146240155  0.074202036  0.057219574

VASP's OUTCAR for polymorph S5, relaxed in r2SCAN+D4
  FREE ENERGIE OF THE ION-ELECTRON SYSTEM (eV)
  ---------------------------------------------------
  free  energy   TOTEN  =     -1065.33012078 eV
  energy  without entropy=    -1065.33012078  energy(sigma->0) =    -1065.33012078
  Edisp (eV):   -4.45525
  in kB      -0.39854    -0.30704    -0.30402     0.01264    -0.05190    -0.01067
  external pressure =       -0.34 kB  Pullay stress =        0.00 kB
 VOLUME and BASIS-vectors are now :
 -----------------------------------------------------------------------------
  energy-cutoff  :      600.00
  volume of cell :     1706.25
      direct lattice vectors                 reciprocal lattice vectors
     6.872421772  0.003478476 -0.007404080     0.145510140 -0.004797115 -0.001300648
     0.466251770 14.135084014  0.028248867    -0.000058545  0.070790020 -0.021083335
     0.329668546  5.234636849 17.575053524     0.000061395 -0.000115804  0.056932171
  length of vectors
     6.872426641 14.142799892 18.341008987     0.145595003  0.073862963  0.056932322
